# Phonons of F3-1 in DFT: Mg3Ga2B4O12

Calculated with VASP (r²SCAN+rVV10) and phonopy.

## The displacements

| Run | Atom | Displacement (Å) | Energy above the undisplaced cell (meV) | Restoring force over displacement (eV/Å²) | Electronic steps |
| --- | --- | --- | --- | --- | --- |
| 1 | B 1 | 0.0119 0.0161 −0.0001 | 7.74 | 38.897 | 16 |
| 2 | B 1 | 0.0096 −0.0032 0.0172 | 7.75 | 35.824 | 15 |
| 3 | B 1 | 0.0134 −0.0148 −0.0001 | 9.92 | 48.662 | 22 |
| 4 | B 5 | 0.0119 0.0161 −0.0001 | 7.25 | 36.020 | 16 |
| 5 | B 5 | 0.0096 −0.0032 0.0172 | 7.42 | 39.673 | 25 |
| 6 | B 5 | 0.0134 −0.0148 −0.0001 | 8.28 | 40.962 | 16 |
| 7 | O 17 | 0.0119 0.0161 −0.0001 | 2.68 | 14.174 | 16 |
| 8 | O 17 | 0.0096 −0.0032 0.0172 | 5.99 | 31.598 | 21 |
| 9 | O 17 | 0.0134 −0.0148 −0.0001 | 3.29 | 17.581 | 19 |
| 10 | O 21 | 0.0119 0.0161 −0.0001 | 2.45 | 11.344 | 21 |
| 11 | O 21 | 0.0096 −0.0032 0.0172 | 5.83 | 27.638 | 21 |
| 12 | O 21 | 0.0134 −0.0148 −0.0001 | 2.89 | 14.425 | 24 |
| 13 | O 25 | 0.0119 0.0161 −0.0001 | 5.33 | 27.408 | 18 |
| 14 | O 25 | 0.0096 −0.0032 0.0172 | 4.82 | 24.062 | 21 |
| 15 | O 25 | 0.0134 −0.0148 −0.0001 | 10.00 | 45.199 | 14 |
| 16 | O 29 | 0.0119 0.0161 −0.0001 | 5.95 | 28.968 | 17 |
| 17 | O 29 | 0.0096 −0.0032 0.0172 | 2.53 | 12.808 | 18 |
| 18 | O 29 | 0.0134 −0.0148 −0.0001 | 5.39 | 29.111 | 17 |
| 19 | O 49 | 0.0119 0.0161 −0.0001 | 3.31 | 16.646 | 22 |
| 20 | O 49 | 0.0096 −0.0032 0.0172 | 3.52 | 17.080 | 30 |
| 21 | O 49 | 0.0134 −0.0148 −0.0001 | 3.35 | 18.282 | 27 |
| 22 | O 57 | 0.0119 0.0161 −0.0001 | 4.47 | 22.116 | 19 |
| 23 | O 57 | 0.0096 −0.0032 0.0172 | 4.64 | 24.591 | 17 |
| 24 | O 57 | 0.0134 −0.0148 −0.0001 | 4.24 | 21.982 | 27 |
| 25 | Mg 65 | 0.0119 0.0161 −0.0001 | 3.20 | 15.801 | 25 |
| 26 | Mg 65 | 0.0096 −0.0032 0.0172 | 2.29 | 11.085 | 15 |
| 27 | Mg 65 | 0.0134 −0.0148 −0.0001 | 3.43 | 17.161 | 22 |
| 28 | Mg 69 | 0.0119 0.0161 −0.0001 | 2.72 | 10.415 | 13 |
| 29 | Mg 69 | 0.0096 −0.0032 0.0172 | 2.52 | 9.832 | 13 |
| 30 | Mg 69 | 0.0134 −0.0148 −0.0001 | 2.33 | 8.913 | 13 |
| 31 | Ga 77 | 0.0119 0.0161 −0.0001 | 4.29 | 20.591 | 17 |
| 32 | Ga 77 | 0.0096 −0.0032 0.0172 | 2.95 | 13.479 | 15 |
| 33 | Ga 77 | 0.0134 −0.0148 −0.0001 | 5.17 | 24.894 | 28 |
| 34 | B 1 | −0.0119 −0.0161 0.0001 | 7.78 | 37.980 | 15 |
| 35 | B 1 | −0.0096 0.0032 −0.0172 | 7.16 | 38.157 | 32 |
| 36 | B 1 | −0.0134 0.0148 0.0001 | 9.38 | 47.528 | 24 |
| 37 | B 5 | −0.0119 −0.0161 0.0001 | 7.23 | 36.091 | 21 |
| 38 | B 5 | −0.0096 0.0032 −0.0172 | 8.01 | 38.604 | 17 |
| 39 | B 5 | −0.0134 0.0148 0.0001 | 7.75 | 40.028 | 27 |
| 40 | O 17 | −0.0119 −0.0161 0.0001 | 2.95 | 13.700 | 20 |
| 41 | O 17 | −0.0096 0.0032 −0.0172 | 6.20 | 28.934 | 18 |
| 42 | O 17 | −0.0134 0.0148 0.0001 | 3.77 | 17.407 | 18 |
| 43 | O 21 | −0.0119 −0.0161 0.0001 | 2.67 | 11.156 | 12 |
| 44 | O 21 | −0.0096 0.0032 −0.0172 | 5.63 | 28.866 | 16 |
| 45 | O 21 | −0.0134 0.0148 0.0001 | 2.98 | 14.684 | 20 |
| 46 | O 25 | −0.0119 −0.0161 0.0001 | 5.65 | 26.937 | 34 |
| 47 | O 25 | −0.0096 0.0032 −0.0172 | 4.71 | 23.591 | 22 |
| 48 | O 25 | −0.0134 0.0148 0.0001 | 8.65 | 44.535 | 18 |
| 49 | O 29 | −0.0119 −0.0161 0.0001 | 6.35 | 29.420 | 13 |
| 50 | O 29 | −0.0096 0.0032 −0.0172 | 2.53 | 12.682 | 23 |
| 51 | O 29 | −0.0134 0.0148 0.0001 | 5.84 | 28.581 | 21 |
| 52 | O 49 | −0.0119 −0.0161 0.0001 | 3.37 | 17.103 | 16 |
| 53 | O 49 | −0.0096 0.0032 −0.0172 | 3.32 | 17.285 | 18 |
| 54 | O 49 | −0.0134 0.0148 0.0001 | 4.32 | 17.653 | 12 |
| 55 | O 57 | −0.0119 −0.0161 0.0001 | 4.51 | 22.491 | 15 |
| 56 | O 57 | −0.0096 0.0032 −0.0172 | 4.56 | 24.121 | 22 |
| 57 | O 57 | −0.0134 0.0148 0.0001 | 4.46 | 21.514 | 17 |
| 58 | Mg 69 | −0.0119 −0.0161 0.0001 | 2.13 | 10.742 | 17 |
| 59 | Mg 69 | −0.0096 0.0032 −0.0172 | 1.68 | 9.845 | 17 |
| 60 | Mg 69 | −0.0134 0.0148 0.0001 | 1.75 | 8.521 | 20 |
| 61 | Ga 77 | −0.0119 −0.0161 0.0001 | 4.26 | 22.768 | 19 |
| 62 | Ga 77 | −0.0096 0.0032 −0.0172 | 2.49 | 14.866 | 22 |
| 63 | Ga 77 | −0.0134 0.0148 0.0001 | 5.14 | 27.203 | 27 |
| 64 | Mg 65 | −0.0119 −0.0161 0.0001 | 3.11 | 15.801 | 19 |
| 65 | Mg 65 | −0.0096 0.0032 −0.0172 | 2.22 | 11.082 | 17 |
| 66 | Mg 65 | −0.0134 0.0148 0.0001 | 3.44 | 17.161 | 19 |

## The run that the report quotes

```
DAV:  16    -0.752193252716E+03    0.20340E-04   -0.47833E-06   576   0.319E-02    0.421E-02
DAV:  17    -0.752193277780E+03   -0.25065E-04   -0.17240E-06   560   0.175E-02    0.347E-02
DAV:  18    -0.752193320903E+03   -0.43122E-04   -0.15172E-06   552   0.154E-02    0.241E-02
DAV:  19    -0.752193341937E+03   -0.21034E-04   -0.47578E-06   576   0.352E-02    0.158E-02
DAV:  20    -0.752193345496E+03   -0.35590E-05   -0.27285E-06   544   0.871E-03    0.117E-02
DAV:  21    -0.752193340533E+03    0.49630E-05   -0.14992E-06   528   0.845E-03    0.110E-02
DAV:  22    -0.752193338733E+03    0.17997E-05   -0.33535E-07   480   0.264E-03
   1 F= -.75219334E+03 E0= -.75219334E+03  d E =-.539465E-28
```

```
  FREE ENERGIE OF THE ION-ELECTRON SYSTEM (eV)
  ---------------------------------------------------
  free  energy   TOTEN  =      -752.19333873 eV

  energy  without entropy=     -752.19333873  energy(sigma->0) =     -752.19333873
 POSITION                                       TOTAL-FORCE (eV/Angst)
 -----------------------------------------------------------------------------------
      6.35012     -4.23603      2.40621        -0.369068      0.992227     -0.017142
      9.45547     -4.25937      2.38245         0.012720      0.024982     -0.020404
      5.63472      3.36546      2.39994        -0.002328      0.004604     -0.020336
      8.75350      3.32730      2.37610         0.009272      0.021689     -0.016512
      7.86321     -2.61432      5.94257        -0.003377      0.006939      0.007936
     10.98199     -2.65248      5.91873        -0.000064     -0.003614      0.019276
     14.10076     -2.69063      5.89489         0.000749     -0.003898      0.015806
      4.74443     -2.57616      5.96641         0.002359      0.000268      0.002118
     12.43187      0.84163      2.35092         0.028862     -0.132473     -0.042959
      3.07553      0.95610      2.42245         0.007093     -0.009132     -0.015740
      6.19431      0.91794      2.39861         0.001301     -0.007878     -0.009153
      9.31309      0.87979      2.37477        -0.012416      0.007274     -0.012314
      8.42280     -5.06183      5.94124         0.007229      0.001814      0.029839
     11.54158     -5.09999      5.91740         0.007412     -0.007835      0.024961
      7.72083      2.52483      5.93489         0.004969     -0.007820      0.017819
     10.83960      2.48668      5.91105         0.001516      0.008402      0.023585
      9.13174     -4.27658      0.99215         0.013373     -0.006852      0.010948
      5.31099      3.34824      1.00964         0.015948      0.000824      0.003994
      8.42977      3.31008      0.98580         0.015480     -0.002576     -0.000994
      6.01296     -4.23843      1.01599         0.103754     -0.101274      0.032506
      7.75484     -2.50435      7.33487        -0.006829     -0.007247     -0.009886
     10.87362     -2.54251      7.31103        -0.004086     -0.004533     -0.016481
     13.99240     -2.58067      7.28718        -0.001892     -0.005150     -0.013416
     10.17165      5.04415      7.30468        -0.004632     -0.004549     -0.001568
      8.03695     -3.86425      5.38520        -0.003439      0.007364      0.005401
     11.15573     -3.90241      5.36136        -0.007103      0.019020      0.003267
      7.33498      3.72241      5.37885        -0.006537      0.018255      0.006319
     10.45376      3.68425      5.35501        -0.007231      0.009532      0.013023
      6.28653     -3.04531      3.02073         0.096642     -0.410671     -0.191511
      9.40531     -3.08347      2.99688         0.006634     -0.014652     -0.005817
      5.58456      4.54135      3.01438        -0.002061      0.001045     -0.002221
      8.70334      4.50319      2.99054        -0.014623     -0.005121     -0.004063
      7.00465     -6.77868      1.01266         0.000976      0.022078      0.060544
      3.18390      0.84614      1.03015         0.000346      0.009743      0.013123
      6.30268      0.80798      1.00631         0.004274      0.009815      0.006915
      9.42145      0.76982      0.98247         0.009482      0.005099      0.010373
     11.16333      2.50390      7.30135        -0.018266     -0.002343     -0.004939
      8.74653     -5.04461      7.33154        -0.017678     -0.002585     -0.008786
     11.86530     -5.08277      7.30770        -0.016504      0.004040     -0.012034
      8.04455      2.54205      7.32519        -0.018102     -0.000189      0.000305
      8.47296     -6.23772      5.32680        -0.005261      0.001517     -0.006115
     11.59174     -6.27588      5.30296        -0.001510      0.004677      0.002210
      7.77099      1.34894      5.32045         0.000958      0.005562      0.005020
     10.88976      1.31078      5.29661         0.007854     -0.000380     -0.007532
      6.72254     -5.41878      2.96233         0.163961     -0.381613      0.144260
      9.84132     -5.45694      2.93848        -0.003400     -0.016333     -0.003732
      6.02057      2.16788      2.95598         0.003649     -0.011286     -0.005847
      9.13935      2.12972      2.93214         0.008846     -0.030894     -0.006203
      7.79532     -1.76592      0.99795         0.027973     -0.005788     -0.028523
     10.91410     -1.80407      0.97411         0.016785     -0.008115     -0.012588
      7.09335      5.82075      0.99160         0.007947     -0.005998     -0.013789
      4.67654     -1.72776      1.02179         0.004428     -0.005439     -0.029079
     12.49976     -0.00677      7.29555        -0.013440      0.010863      0.012366
     10.08295     -7.55528      7.32574        -0.014313      0.004690      0.013110
      6.26220      0.06954      7.34323        -0.016469      0.009863      0.021855
      9.38098      0.03138      7.31939        -0.013782      0.012118      0.015229
      7.80521     -1.49899      5.16822         0.012150     -0.003682      0.010707
     10.92399     -1.53715      5.14438         0.008013     -0.001453     -0.002689
     14.04277     -1.57531      5.12054         0.002085     -0.001296     -0.001404
      4.68643     -1.46083      5.19206         0.001169     -0.003323      0.009765
     12.48986     -0.27370      3.12528        -0.013360      0.049149     -0.012428
      3.13353     -0.15922      3.19680        -0.011664      0.012422     -0.003380
      6.25231     -0.19738      3.17296        -0.006181      0.019247     -0.003400
      9.37108     -0.23554      3.14912         0.002909      0.006002     -0.001554
      1.55939     -0.01908     -0.01192         0.007138     -0.006294     -0.007823
      4.67817     -0.05724     -0.03576         0.002180     -0.005246      0.001516
      7.79694     -0.09540     -0.05960        -0.001748     -0.003818      0.002334
     10.91572     -0.13355     -0.08345        -0.008081     -0.003375     -0.007894
      7.84393     -1.76804      3.10317        -0.031451     -0.023152     -0.002314
     10.96271     -1.80620      3.07933        -0.007287     -0.010670      0.001794
      7.14196      5.81863      3.09682         0.010624     -0.014575      0.000843
      4.72515     -1.72988      3.12701         0.028974     -0.040144     -0.007304
     12.45115     -0.00465      5.19033         0.000625     -0.005489      0.015104
     10.03434     -7.55316      5.22052         0.005569     -0.000885      0.000840
      6.21359      0.07167      5.23801         0.000259     -0.001781     -0.006431
      9.33237      0.03351      5.21417        -0.005506     -0.000224     -0.000452
      9.33661     -2.50825      0.22255        -0.029697      0.006504     -0.006586
      5.51586      5.11657      0.24004        -0.018272     -0.003881     -0.008203
      3.09905     -2.43194      0.27023        -0.010058     -0.000948      0.000660
      6.21783     -2.47009      0.24639        -0.020238     -0.010499      0.038660
     10.95846      0.73556      8.07095         0.021449     -0.000227      0.009733
     14.07724      0.69741      8.04711         0.021263      0.005265      0.011181
     11.66044     -6.85110      8.07730         0.007254      0.023549     -0.014063
      7.83969      0.77372      8.09479         0.023499      0.000758      0.000368
 -----------------------------------------------------------------------------------
    total drift:                               -0.000231      0.000305     -0.000187
```

## Frequencies at the wave vectors that the supercell holds, in THz

(0.250, 0.500, 0.500): 3.62 3.74 4.15 4.51 4.67 5.10 5.36 5.61 5.92 6.50 6.77 7.19 7.40 7.65 7.82 7.97 8.47 8.75 8.89 9.28 9.53 10.08 10.32 10.50 10.71 10.97 11.34 11.66 11.94 12.44 12.65 12.82 13.35 14.95 15.46 15.75 16.00 16.39 16.73 16.92 17.78 18.18 18.70 19.96 20.44 20.93 20.96 21.59 21.90 22.20 22.44 25.36 25.71 28.19 28.88 34.50 35.60 36.19 37.07 39.49 40.76 42.86 43.89

(0.500, 0.000, 0.000): 3.66 3.70 4.98 5.29 5.60 5.96 6.02 6.17 6.52 6.64 7.17 7.27 7.61 7.91 8.07 8.28 8.43 8.77 9.60 9.85 10.28 10.59 10.85 11.09 11.72 11.76 11.77 11.89 12.73 12.76 13.12 13.14 13.35 15.13 15.36 15.64 16.17 16.31 16.42 16.88 17.77 19.04 19.22 19.55 19.85 20.95 20.99 22.35 22.42 23.03 23.05 25.25 25.72 27.89 28.77 34.18 34.85 35.79 36.31 38.68 38.77 42.50 42.71

Further known sources of error: the electrons' incomplete convergence; the phonons' missing dipole–dipole term.
